# Inelastic neutron scattering: AlAg10B5Se6S8, polymorph F2

The nominal charges in AlAg10B5Se6S8 are Al +3, Ag +1, B +3, Se -2 and S -2.

Inelastic neutron scattering of polymorph F2: peaks of a powder's coherent one-phonon spectrum at 20 K, from the learned potential's phonons, averaged over Q from 2 to 10 1/Å
Polymorph F2 is an ensemble of orderings, and the values are those of ordering F2-1 (P1, 60 atoms) alone. It stands for 94% of the weight at 300 K, which is its own and that of any other orderings that weren't calculated and are assigned to it. It is periodic, so disorder among the sites isn't included.
A peak is a bin, 1.30 meV wide, that stands over three combined standard errors above the dip between it and any higher one. The search starts after the first bin that lies wholly above 0.1 THz, and at most the ten highest are listed.
| Energy (meV) | THz | S (fm² per meV and atom) | Standard error of S over ten batches of directions |
| --- | --- | --- | --- |
| 3.2 | 0.78 | 0.3606 | ±0.0040 |
| 16.2 | 3.92 | 0.0557 | ±0.0008 |
| 24.0 | 5.80 | 0.0297 | ±0.0005 |
| 29.2 | 7.06 | 0.0245 | ±0.0003 |
| 34.4 | 8.31 | 0.0138 | ±0.0002 |
| 47.3 | 11.44 | 0.0252 | ±0.0002 |
| 52.5 | 12.70 | 0.0203 | ±0.0005 |
| 81.0 | 19.60 | 0.0166 | ±0.0002 |
| 91.4 | 22.11 | 0.0126 | ±0.0002 |
| 107.0 | 25.87 | 0.0123 | ±0.0002 |

Limits and warnings
The bars cover the sampling alone. Incoherent scattering, absorption, scattering by several phonons and the modes' widths are left out, as is which Q and E an instrument can reach.
In ordering F2-1 67% of the rms force at 600 K isn't harmonic, so its values at that temperature and above are rough.
For Ag in ordering F2-1 59% of the rms force isn't harmonic at 300 K, so that element's motion is rough from there.
In ordering F2-37 75% of the rms force at 600 K isn't harmonic, so its values at that temperature and above are rough.
For Ag in ordering F2-37 55% of the rms force isn't harmonic at 300 K, so that element's motion is rough from there.
No separate long-range electric term is added to the phonons, so the splitting of longitudinal from transverse optical modes is missing at Γ and rough near it.
Neutrons are strongly absorbed by natural B, and that absorption is left out.

Wall time and hardware
The phonons, the pair distributions and the neutron spectra together, in the learned potential, for ordering F2-1 (60 atoms in the cell): 81 s on one H100 and 20 CPU cores, both shared with up to five other calculations.
The phonons, the pair distributions and the neutron spectra together, in the learned potential, for ordering F2-37 (60 atoms in the cell): 88 s on one H100 and 20 CPU cores, both shared with up to five other calculations.
